# Inelastic neutron scattering: Eu3Nb4CrO16, polymorph S5

The nominal charges in Eu3Nb4CrO16 are Eu +3, Nb +5, Cr +3 and O -2.

Inelastic neutron scattering of polymorph S5: peaks of a powder's coherent one-phonon spectrum at 20 K, from the learned potential's phonons, averaged over Q from 2 to 10 1/Å
A peak is a bin, 1.31 meV wide, that stands over three combined standard errors above the dip between it and any higher one. The search starts after the first bin that lies wholly above 0.1 THz, and at most the ten highest are listed.
| Energy (meV) | THz | S (fm² per meV and atom) | Standard error of S over ten batches of directions |
| --- | --- | --- | --- |
| 11.1 | 2.68 | 0.0482 | ±0.0012 |
| 13.7 | 3.32 | 0.0656 | ±0.0012 |
| 18.9 | 4.58 | 0.0478 | ±0.0005 |
| 25.5 | 6.16 | 0.0730 | ±0.0008 |
| 32.0 | 7.74 | 0.0750 | ±0.0009 |
| 35.9 | 8.68 | 0.0630 | ±0.0008 |
| 39.8 | 9.63 | 0.0570 | ±0.0006 |
| 52.9 | 12.79 | 0.0311 | ±0.0009 |
| 60.7 | 14.68 | 0.0353 | ±0.0006 |
| 76.4 | 18.47 | 0.0228 | ±0.0005 |

Limits and warnings
The bars cover the sampling alone. Incoherent scattering, absorption, scattering by several phonons and the modes' widths are left out, as is which Q and E an instrument can reach.
No separate long-range electric term is added to the phonons, so the splitting of longitudinal from transverse optical modes is missing at Γ and rough near it.
Neutrons are strongly absorbed by natural Eu, and that absorption is left out.
The potential has no spins, and magnetic scattering is left out.
The scattering length of Eu is complex and depends on energy, and one real number is used for it.

Wall time and hardware
The phonons, the pair distributions and the neutron spectra together, in the learned potential, for S5 (48 atoms in the cell): 31 s on one H100 and 20 CPU cores, both shared with up to five other calculations.
